# A search for the first reaction for F1-1: Sr2SnB12O21

Its self-consistent runs, the preliminary ones and those for corrections included. Energies and band edges depend on the cutoff and k-points, and different programs and functionals share no zero
| Program | Functional | Cutoff (eV) | Cell | Å³/atom | k-points | Energy (eV) | Pressure (GPa) | Largest force (eV/Å) |
| --- | --- | --- | --- | --- | --- | --- | --- | --- |
| VASP | r2scan+rvv10 (spin) | 500 | Sn2B8O14 | 8.520 | 12 | −245.70216 |  | 0.1431 |
| VASP | r2scan+rvv10 | 600 | Sn2B8O14 | 8.464 | 8 | −245.71317 | −0.072 | 0.0185 |
| VASP | r2scan+rvv10 | 600 | Sn2B8O14 | 8.464 | 27 | −245.71226 | −0.070 | 0.0182 |
| VASP | r2scan+rvv10 (spin) | 500 | Sr2B8O14 | 8.378 | 12 | −247.12057 |  | 0.0966 |
| VASP | r2scan+rvv10 | 600 | Sr2B8O14 | 8.302 | 8 | −247.12100 | −0.023 | 0.0155 |
| VASP | r2scan+rvv10 | 600 | Sr2B8O14 | 8.302 | 27 | −247.12127 | −0.022 | 0.0155 |
| VASP | r2scan+rvv10 (spin) | 500 | B6O9 | 9.215 | 12 | −134.32141 |  | 0.0608 |
| VASP | r2scan+rvv10 | 600 | B6O9 | 8.861 | 7 | −134.36670 | −0.094 | 0.0182 |
| VASP | r2scan+rvv10 | 600 | B6O9 | 8.861 | 28 | −134.36687 | −0.128 | 0.0183 |
| VASP | r2scan+rvv10 (spin) | 500 | Sn2O4 | 12.091 | 15 | −83.33456 |  | 0.0493 |
| VASP | r2scan+rvv10 | 600 | Sn2O4 | 12.034 | 12 | −83.33603 | −0.226 | 0.0032 |
| VASP | r2scan+rvv10 | 600 | Sn2O4 | 12.034 | 42 | −83.34061 | −0.148 | 0.0051 |
| VASP | r2scan+rvv10 (spin) | 500 | Sr2O12 | 13.953 | 12 | −119.07731 |  | 1.4727 |
| VASP | r2scan+rvv10 (spin) | 600 | Sr2O12 | 13.695 | 14 | −119.91215 | −0.102 | 0.0318 |
| VASP | r2scan+rvv10 (spin) | 600 | Sr2O12 | 13.681 | 14 | −119.91147 | −0.014 | 0.0092 |
| VASP | r2scan+rvv10 | 500 | Sr2O12 | 13.681 | 24 | −117.49331 |  | 0.7555 |
| VASP | r2scan+rvv10 (spin) | 500 | Sr2O12 | 13.681 | 24 | −119.90895 |  | 0.0393 |
| VASP | r2scan+rvv10 (spin) | 500 | Sr2O12 | 13.681 | 24 | −119.68563 |  | 0.1859 |
| VASP | r2scan+rvv10 (spin) | 500 | Sr2O12 | 13.681 | 24 | −119.90895 |  | 0.0434 |
| VASP | r2scan+rvv10 (spin) | 500 | Sr2O12 | 13.681 | 24 | −119.84028 |  | 0.2577 |
| VASP | r2scan+rvv10 (spin) | 500 | Sr2O12 | 13.681 | 24 | −119.90895 |  | 0.0417 |
| VASP | r2scan+rvv10 (spin) | 500 | Sr4O24 | 13.681 | 17 | −239.78054 |  | 0.0427 |
| VASP | r2scan+rvv10 (spin) | 500 | Sr2O12 | 13.681 | 27 | −119.90838 |  | 0.0394 |
| VASP | r2scan+rvv10 (spin) | 600 | Sr2O12 | 13.821 | 17 | −119.91756 | 0.032 | 0.0306 |
| VASP | r2scan+rvv10 (spin) | 600 | Sr2O12 | 13.821 | 72 | −119.91579 | −0.025 | 0.0347 |
| VASP | r2scan+rvv10 (spin) | 600 | Sr2O12 | 13.681 | 72 | −119.91397 | −0.078 | 0.0150 |
| VASP | r2scan+rvv10 (spin) | 500 | Sr2O12 | 13.953 | 33 | −119.07498 |  | 1.4685 |
| VASP | r2scan+rvv10 (spin) | 500 | Sr2O12 | 13.953 | 33 | −119.13524 |  | 1.2100 |
| VASP | r2scan+rvv10 (spin) | 500 | Sr2O12 | 13.953 | 33 | −119.13526 |  | 1.2083 |
| VASP | r2scan+rvv10 (spin) | 500 | Sr2O12 | 13.953 | 33 | −119.07498 |  | 1.4677 |
